# Local structure and the atoms' vibrations: Yb8Sm4Eu15, polymorph F3 (part 3 of 3)

Yb8Sm4Eu15 is treated as an alloy, with no charges.

## Ordering F3-866

| Pair | Length (Å) | In the primitive cell | σ² at 20 K | σ² at 100 K | σ² at 200 K | σ² at 300 K | σ² at 450 K | σ² at 600 K | Correlation |
| --- | --- | --- | --- | --- | --- | --- | --- | --- | --- |
| Sm–Sm | 3.622 | 1 | 0.0034 | 0.0078 | 0.0149 | 0.0221 | 0.0330 | 0.0439 | 62% |
| Sm–Sm | 3.645 | 1 | 0.0035 | 0.0081 | 0.0154 | 0.0228 | 0.0341 | 0.0453 | 60% |
| Sm–Sm | 3.655 | 1 | 0.0034 | 0.0080 | 0.0153 | 0.0227 | 0.0339 | 0.0452 | 60% |
| Sm–Sm | 3.675 | 1 | 0.0035 | 0.0083 | 0.0157 | 0.0234 | 0.0349 | 0.0465 | 58% |
| Sm–Sm | 3.704 | 1 | 0.0036 | 0.0087 | 0.0166 | 0.0247 | 0.0369 | 0.0492 | 58% |
| Sm–Sm | 3.718 | 1 | 0.0036 | 0.0088 | 0.0169 | 0.0251 | 0.0374 | 0.0499 | 58% |
| Sm–Sm | 3.726 | 1 | 0.0036 | 0.0089 | 0.0169 | 0.0252 | 0.0376 | 0.0501 | 57% |
| Sm–Sm | 4.172 | 1 | 0.0055 | 0.0177 | 0.0346 | 0.0516 | 0.0773 | 0.1029 | 6% |
| Sm–Sm | 4.240 | 1 | 0.0057 | 0.0186 | 0.0363 | 0.0543 | 0.0813 | 0.1083 | 3% |
| Sm–Sm | 4.289 | 1 | 0.0060 | 0.0200 | 0.0392 | 0.0586 | 0.0877 | 0.1168 | 0% |
| Sm–Eu | 3.692 | 1 | 0.0033 | 0.0074 | 0.0140 | 0.0207 | 0.0310 | 0.0412 | 61% |
| Sm–Eu | 3.701 | 1 | 0.0033 | 0.0075 | 0.0142 | 0.0211 | 0.0314 | 0.0418 | 62% |
| Sm–Eu | 3.706 | 1 | 0.0033 | 0.0076 | 0.0143 | 0.0213 | 0.0318 | 0.0423 | 61% |
| Sm–Eu | 3.710 | 1 | 0.0033 | 0.0074 | 0.0141 | 0.0209 | 0.0312 | 0.0415 | 60% |
| Sm–Eu | 3.722 | 1 | 0.0033 | 0.0075 | 0.0142 | 0.0210 | 0.0314 | 0.0418 | 59% |
| Sm–Eu | 3.724 | 1 | 0.0033 | 0.0075 | 0.0142 | 0.0210 | 0.0314 | 0.0418 | 59% |
| Sm–Eu | 3.724 | 1 | 0.0033 | 0.0075 | 0.0142 | 0.0211 | 0.0315 | 0.0420 | 59% |
| Sm–Eu | 3.725 | 1 | 0.0033 | 0.0077 | 0.0146 | 0.0217 | 0.0323 | 0.0430 | 59% |
| Sm–Eu | 3.729 | 1 | 0.0034 | 0.0078 | 0.0148 | 0.0220 | 0.0328 | 0.0437 | 59% |
| Sm–Eu | 3.738 | 1 | 0.0034 | 0.0079 | 0.0150 | 0.0223 | 0.0332 | 0.0442 | 60% |
| Sm–Eu | 3.738 | 1 | 0.0034 | 0.0078 | 0.0148 | 0.0220 | 0.0329 | 0.0438 | 59% |
| Sm–Eu | 3.739 | 1 | 0.0034 | 0.0078 | 0.0149 | 0.0221 | 0.0330 | 0.0439 | 58% |
| Sm–Eu | 3.741 | 1 | 0.0033 | 0.0077 | 0.0146 | 0.0216 | 0.0323 | 0.0430 | 58% |
| Sm–Eu | 3.744 | 1 | 0.0034 | 0.0081 | 0.0154 | 0.0229 | 0.0342 | 0.0455 | 61% |
| Sm–Eu | 3.745 | 1 | 0.0034 | 0.0078 | 0.0148 | 0.0220 | 0.0328 | 0.0437 | 59% |
| Sm–Eu | 3.745 | 1 | 0.0033 | 0.0076 | 0.0144 | 0.0214 | 0.0320 | 0.0426 | 57% |
| Sm–Eu | 3.746 | 1 | 0.0034 | 0.0079 | 0.0150 | 0.0223 | 0.0333 | 0.0444 | 60% |
| Sm–Eu | 3.752 | 1 | 0.0034 | 0.0079 | 0.0149 | 0.0222 | 0.0331 | 0.0441 | 58% |
| Sm–Eu | 3.756 | 1 | 0.0035 | 0.0081 | 0.0155 | 0.0230 | 0.0344 | 0.0458 | 59% |
| Sm–Eu | 3.756 | 1 | 0.0034 | 0.0080 | 0.0153 | 0.0227 | 0.0340 | 0.0452 | 60% |
| Sm–Eu | 3.758 | 1 | 0.0034 | 0.0079 | 0.0149 | 0.0222 | 0.0331 | 0.0441 | 58% |
| Sm–Eu | 3.762 | 1 | 0.0034 | 0.0080 | 0.0151 | 0.0225 | 0.0336 | 0.0447 | 58% |
| Sm–Eu | 3.762 | 1 | 0.0034 | 0.0078 | 0.0148 | 0.0220 | 0.0328 | 0.0436 | 56% |
| Sm–Eu | 3.778 | 1 | 0.0035 | 0.0083 | 0.0159 | 0.0236 | 0.0352 | 0.0468 | 59% |
| Sm–Eu | 3.783 | 1 | 0.0035 | 0.0082 | 0.0156 | 0.0232 | 0.0346 | 0.0461 | 57% |
| Sm–Eu | 3.790 | 1 | 0.0035 | 0.0085 | 0.0162 | 0.0241 | 0.0359 | 0.0478 | 58% |
| Sm–Eu | 3.796 | 1 | 0.0035 | 0.0084 | 0.0160 | 0.0237 | 0.0354 | 0.0472 | 57% |
| Sm–Eu | 3.800 | 1 | 0.0036 | 0.0085 | 0.0163 | 0.0243 | 0.0362 | 0.0482 | 57% |
| Sm–Eu | 3.806 | 1 | 0.0035 | 0.0083 | 0.0159 | 0.0236 | 0.0353 | 0.0470 | 56% |
| Sm–Eu | 3.815 | 1 | 0.0035 | 0.0084 | 0.0161 | 0.0239 | 0.0358 | 0.0476 | 55% |
| Sm–Eu | 3.816 | 1 | 0.0036 | 0.0085 | 0.0163 | 0.0242 | 0.0361 | 0.0480 | 56% |
| Sm–Eu | 3.820 | 1 | 0.0036 | 0.0085 | 0.0162 | 0.0241 | 0.0360 | 0.0479 | 55% |
| Sm–Eu | 4.183 | 1 | 0.0049 | 0.0150 | 0.0291 | 0.0434 | 0.0650 | 0.0866 | 15% |
| Sm–Eu | 4.217 | 1 | 0.0053 | 0.0165 | 0.0322 | 0.0480 | 0.0719 | 0.0958 | 9% |
| Sm–Eu | 4.241 | 1 | 0.0049 | 0.0147 | 0.0286 | 0.0427 | 0.0639 | 0.0851 | 14% |
| Sm–Eu | 4.257 | 1 | 0.0052 | 0.0161 | 0.0315 | 0.0470 | 0.0704 | 0.0938 | 9% |
| Sm–Eu | 4.265 | 1 | 0.0053 | 0.0163 | 0.0319 | 0.0476 | 0.0712 | 0.0949 | 11% |
| Sm–Eu | 4.278 | 1 | 0.0052 | 0.0159 | 0.0310 | 0.0464 | 0.0694 | 0.0924 | 11% |
| Sm–Eu | 4.285 | 1 | 0.0052 | 0.0160 | 0.0313 | 0.0467 | 0.0699 | 0.0931 | 10% |
| Sm–Eu | 4.289 | 1 | 0.0052 | 0.0163 | 0.0318 | 0.0474 | 0.0710 | 0.0946 | 9% |
| Sm–Eu | 4.290 | 1 | 0.0052 | 0.0161 | 0.0313 | 0.0468 | 0.0700 | 0.0933 | 11% |
| Sm–Eu | 4.301 | 1 | 0.0054 | 0.0168 | 0.0329 | 0.0491 | 0.0735 | 0.0980 | 10% |
| Sm–Eu | 4.313 | 1 | 0.0053 | 0.0165 | 0.0322 | 0.0481 | 0.0720 | 0.0959 | 9% |
| Sm–Eu | 4.314 | 1 | 0.0052 | 0.0161 | 0.0313 | 0.0468 | 0.0700 | 0.0933 | 9% |
| Sm–Eu | 4.335 | 1 | 0.0053 | 0.0166 | 0.0324 | 0.0484 | 0.0725 | 0.0966 | 7% |
| Sm–Eu | 4.349 | 1 | 0.0053 | 0.0168 | 0.0329 | 0.0491 | 0.0735 | 0.0979 | 9% |
| Sm–Eu | 4.355 | 1 | 0.0054 | 0.0173 | 0.0338 | 0.0505 | 0.0757 | 0.1008 | 6% |
| Sm–Eu | 4.356 | 1 | 0.0055 | 0.0176 | 0.0345 | 0.0515 | 0.0771 | 0.1027 | 6% |
| Sm–Eu | 4.361 | 1 | 0.0055 | 0.0173 | 0.0338 | 0.0504 | 0.0755 | 0.1006 | 7% |
| Sm–Eu | 4.363 | 1 | 0.0054 | 0.0168 | 0.0328 | 0.0490 | 0.0734 | 0.0978 | 8% |
| Sm–Eu | 4.370 | 1 | 0.0055 | 0.0174 | 0.0339 | 0.0507 | 0.0759 | 0.1011 | 7% |
| Sm–Eu | 4.371 | 1 | 0.0055 | 0.0177 | 0.0345 | 0.0516 | 0.0772 | 0.1028 | 6% |
| Sm–Eu | 4.389 | 1 | 0.0054 | 0.0170 | 0.0331 | 0.0495 | 0.0741 | 0.0987 | 7% |
| Sm–Eu | 4.392 | 1 | 0.0054 | 0.0168 | 0.0327 | 0.0489 | 0.0731 | 0.0974 | 7% |
| Sm–Eu | 4.400 | 1 | 0.0058 | 0.0188 | 0.0369 | 0.0551 | 0.0825 | 0.1099 | 4% |
| Sm–Eu | 4.408 | 1 | 0.0057 | 0.0184 | 0.0360 | 0.0538 | 0.0805 | 0.1073 | 5% |
| Sm–Eu | 4.425 | 1 | 0.0055 | 0.0173 | 0.0339 | 0.0506 | 0.0757 | 0.1009 | 5% |
| Sm–Eu | 4.449 | 1 | 0.0057 | 0.0182 | 0.0356 | 0.0532 | 0.0797 | 0.1061 | 6% |
| Sm–Eu | 4.496 | 1 | 0.0056 | 0.0181 | 0.0353 | 0.0528 | 0.0790 | 0.1052 | 4% |
| Sm–Eu | 4.535 | 1 | 0.0056 | 0.0181 | 0.0353 | 0.0528 | 0.0790 | 0.1053 | 6% |
| Sm–Eu | 4.540 | 1 | 0.0052 | 0.0162 | 0.0315 | 0.0471 | 0.0705 | 0.0939 | 7% |
| Yb–Sm | 3.625 | 1 | 0.0031 | 0.0070 | 0.0132 | 0.0197 | 0.0293 | 0.0391 | 65% |
| Yb–Sm | 3.656 | 1 | 0.0032 | 0.0072 | 0.0137 | 0.0204 | 0.0304 | 0.0405 | 62% |
| Yb–Sm | 3.660 | 1 | 0.0031 | 0.0072 | 0.0137 | 0.0203 | 0.0304 | 0.0404 | 62% |
| Yb–Sm | 3.675 | 1 | 0.0033 | 0.0077 | 0.0146 | 0.0216 | 0.0323 | 0.0430 | 65% |
| Yb–Sm | 3.694 | 1 | 0.0033 | 0.0077 | 0.0147 | 0.0218 | 0.0326 | 0.0434 | 61% |
| Yb–Sm | 3.697 | 1 | 0.0033 | 0.0079 | 0.0151 | 0.0225 | 0.0335 | 0.0447 | 64% |
| Yb–Sm | 3.699 | 1 | 0.0033 | 0.0077 | 0.0147 | 0.0219 | 0.0327 | 0.0435 | 62% |
| Yb–Sm | 3.701 | 1 | 0.0033 | 0.0076 | 0.0144 | 0.0215 | 0.0320 | 0.0427 | 61% |
| Yb–Sm | 3.710 | 1 | 0.0033 | 0.0079 | 0.0150 | 0.0223 | 0.0333 | 0.0444 | 61% |
| Yb–Sm | 3.719 | 1 | 0.0033 | 0.0078 | 0.0150 | 0.0222 | 0.0332 | 0.0442 | 61% |
| Yb–Sm | 3.722 | 1 | 0.0034 | 0.0081 | 0.0155 | 0.0230 | 0.0343 | 0.0457 | 60% |
| Yb–Sm | 3.722 | 1 | 0.0033 | 0.0077 | 0.0146 | 0.0217 | 0.0324 | 0.0432 | 58% |
| Yb–Sm | 3.724 | 1 | 0.0034 | 0.0080 | 0.0153 | 0.0228 | 0.0340 | 0.0453 | 60% |
| Yb–Sm | 3.745 | 1 | 0.0034 | 0.0083 | 0.0159 | 0.0236 | 0.0353 | 0.0470 | 58% |
| Yb–Sm | 3.746 | 1 | 0.0034 | 0.0082 | 0.0157 | 0.0233 | 0.0348 | 0.0463 | 58% |
| Yb–Sm | 3.746 | 1 | 0.0035 | 0.0085 | 0.0162 | 0.0240 | 0.0359 | 0.0478 | 60% |
| Yb–Sm | 3.747 | 1 | 0.0034 | 0.0081 | 0.0154 | 0.0229 | 0.0342 | 0.0455 | 57% |
| Yb–Sm | 3.749 | 1 | 0.0034 | 0.0082 | 0.0158 | 0.0234 | 0.0350 | 0.0466 | 59% |
| Yb–Sm | 4.181 | 1 | 0.0056 | 0.0186 | 0.0364 | 0.0544 | 0.0815 | 0.1086 | 4% |
| Yb–Sm | 4.235 | 1 | 0.0057 | 0.0188 | 0.0368 | 0.0550 | 0.0823 | 0.1097 | 1% |
| Yb–Sm | 4.245 | 1 | 0.0058 | 0.0192 | 0.0376 | 0.0562 | 0.0841 | 0.1121 | 1% |
| Yb–Sm | 4.257 | 1 | 0.0060 | 0.0203 | 0.0399 | 0.0596 | 0.0892 | 0.1189 | 0% |
| Yb–Sm | 4.280 | 1 | 0.0061 | 0.0209 | 0.0410 | 0.0613 | 0.0918 | 0.1224 | −1% |
| Yb–Sm | 4.287 | 1 | 0.0061 | 0.0209 | 0.0411 | 0.0614 | 0.0920 | 0.1226 | −2% |
| Yb–Sm | 4.334 | 1 | 0.0059 | 0.0199 | 0.0391 | 0.0584 | 0.0875 | 0.1166 | −1% |
| Yb–Sm | 4.347 | 1 | 0.0058 | 0.0193 | 0.0379 | 0.0567 | 0.0849 | 0.1131 | −1% |
| Yb–Sm | 4.352 | 1 | 0.0061 | 0.0208 | 0.0409 | 0.0612 | 0.0916 | 0.1221 | −1% |
| Yb–Sm | 4.362 | 1 | 0.0057 | 0.0190 | 0.0372 | 0.0556 | 0.0832 | 0.1109 | 1% |
| Yb–Sm | 4.391 | 1 | 0.0061 | 0.0211 | 0.0414 | 0.0620 | 0.0928 | 0.1237 | −2% |
| Yb–Sm | 4.424 | 1 | 0.0055 | 0.0181 | 0.0355 | 0.0530 | 0.0794 | 0.1058 | 4% |
| Yb–Sm | 4.512 | 1 | 0.0060 | 0.0201 | 0.0395 | 0.0591 | 0.0885 | 0.1180 | −1% |
| Eu–Eu | 3.704 | 1 | 0.0031 | 0.0069 | 0.0130 | 0.0193 | 0.0288 | 0.0383 | 62% |
| Eu–Eu | 3.739 | 1 | 0.0032 | 0.0071 | 0.0134 | 0.0198 | 0.0296 | 0.0394 | 59% |
| Eu–Eu | 3.742 | 1 | 0.0032 | 0.0072 | 0.0137 | 0.0203 | 0.0303 | 0.0403 | 61% |
| Eu–Eu | 3.742 | 1 | 0.0032 | 0.0071 | 0.0135 | 0.0200 | 0.0298 | 0.0397 | 60% |
| Eu–Eu | 3.744 | 1 | 0.0032 | 0.0071 | 0.0134 | 0.0198 | 0.0296 | 0.0394 | 59% |
| Eu–Eu | 3.744 | 1 | 0.0032 | 0.0072 | 0.0136 | 0.0202 | 0.0302 | 0.0402 | 60% |
| Eu–Eu | 3.752 | 1 | 0.0032 | 0.0073 | 0.0138 | 0.0204 | 0.0305 | 0.0406 | 59% |
| Eu–Eu | 3.752 | 1 | 0.0032 | 0.0071 | 0.0135 | 0.0200 | 0.0299 | 0.0398 | 58% |
| Eu–Eu | 3.754 | 1 | 0.0032 | 0.0072 | 0.0137 | 0.0203 | 0.0303 | 0.0404 | 60% |
| Eu–Eu | 3.756 | 1 | 0.0032 | 0.0072 | 0.0137 | 0.0203 | 0.0303 | 0.0404 | 59% |
| Eu–Eu | 3.756 | 1 | 0.0032 | 0.0070 | 0.0133 | 0.0197 | 0.0295 | 0.0392 | 58% |
| Eu–Eu | 3.756 | 1 | 0.0032 | 0.0073 | 0.0137 | 0.0204 | 0.0304 | 0.0405 | 59% |
| Eu–Eu | 3.758 | 1 | 0.0032 | 0.0073 | 0.0139 | 0.0207 | 0.0308 | 0.0411 | 59% |
| Eu–Eu | 3.759 | 1 | 0.0032 | 0.0072 | 0.0135 | 0.0201 | 0.0300 | 0.0399 | 58% |
| Eu–Eu | 3.761 | 1 | 0.0032 | 0.0073 | 0.0138 | 0.0205 | 0.0306 | 0.0408 | 59% |
| Eu–Eu | 3.762 | 1 | 0.0033 | 0.0075 | 0.0141 | 0.0210 | 0.0313 | 0.0417 | 61% |
| Eu–Eu | 3.763 | 1 | 0.0032 | 0.0073 | 0.0139 | 0.0206 | 0.0307 | 0.0409 | 60% |
| Eu–Eu | 3.764 | 1 | 0.0033 | 0.0075 | 0.0141 | 0.0210 | 0.0313 | 0.0417 | 60% |
| Eu–Eu | 3.765 | 1 | 0.0032 | 0.0073 | 0.0138 | 0.0204 | 0.0305 | 0.0406 | 58% |
| Eu–Eu | 3.766 | 1 | 0.0033 | 0.0074 | 0.0141 | 0.0210 | 0.0313 | 0.0417 | 59% |
| Eu–Eu | 3.768 | 1 | 0.0033 | 0.0074 | 0.0141 | 0.0209 | 0.0312 | 0.0415 | 58% |
| Eu–Eu | 3.773 | 1 | 0.0033 | 0.0075 | 0.0142 | 0.0211 | 0.0316 | 0.0420 | 60% |
| Eu–Eu | 3.773 | 1 | 0.0033 | 0.0073 | 0.0138 | 0.0205 | 0.0306 | 0.0408 | 58% |
| Eu–Eu | 3.773 | 1 | 0.0033 | 0.0075 | 0.0143 | 0.0212 | 0.0317 | 0.0421 | 59% |
| Eu–Eu | 3.774 | 1 | 0.0033 | 0.0074 | 0.0139 | 0.0207 | 0.0308 | 0.0411 | 58% |
| Eu–Eu | 3.775 | 1 | 0.0033 | 0.0074 | 0.0140 | 0.0208 | 0.0310 | 0.0413 | 58% |
| Eu–Eu | 3.778 | 1 | 0.0033 | 0.0075 | 0.0141 | 0.0210 | 0.0313 | 0.0417 | 58% |
| Eu–Eu | 3.779 | 1 | 0.0033 | 0.0074 | 0.0141 | 0.0209 | 0.0312 | 0.0415 | 58% |
| Eu–Eu | 3.784 | 1 | 0.0033 | 0.0074 | 0.0141 | 0.0209 | 0.0312 | 0.0415 | 57% |
| Eu–Eu | 3.788 | 1 | 0.0033 | 0.0074 | 0.0141 | 0.0210 | 0.0313 | 0.0416 | 57% |
| Eu–Eu | 3.792 | 1 | 0.0033 | 0.0075 | 0.0142 | 0.0211 | 0.0314 | 0.0419 | 57% |
| Eu–Eu | 3.793 | 1 | 0.0033 | 0.0077 | 0.0146 | 0.0216 | 0.0323 | 0.0429 | 59% |
| Eu–Eu | 3.794 | 1 | 0.0033 | 0.0076 | 0.0145 | 0.0215 | 0.0321 | 0.0427 | 58% |
| Eu–Eu | 3.795 | 1 | 0.0033 | 0.0075 | 0.0143 | 0.0212 | 0.0317 | 0.0422 | 57% |
| Eu–Eu | 3.796 | 1 | 0.0033 | 0.0075 | 0.0141 | 0.0210 | 0.0314 | 0.0417 | 56% |
| Eu–Eu | 3.796 | 1 | 0.0034 | 0.0079 | 0.0151 | 0.0224 | 0.0334 | 0.0445 | 60% |
| Eu–Eu | 3.797 | 1 | 0.0033 | 0.0076 | 0.0144 | 0.0213 | 0.0318 | 0.0424 | 56% |
| Eu–Eu | 3.799 | 1 | 0.0033 | 0.0075 | 0.0142 | 0.0211 | 0.0315 | 0.0420 | 55% |
| Eu–Eu | 3.800 | 1 | 0.0033 | 0.0076 | 0.0143 | 0.0213 | 0.0317 | 0.0423 | 57% |
| Eu–Eu | 3.802 | 1 | 0.0034 | 0.0078 | 0.0148 | 0.0219 | 0.0328 | 0.0436 | 58% |
| Eu–Eu | 3.802 | 1 | 0.0033 | 0.0076 | 0.0144 | 0.0214 | 0.0320 | 0.0426 | 57% |
| Eu–Eu | 3.804 | 1 | 0.0034 | 0.0078 | 0.0148 | 0.0220 | 0.0328 | 0.0436 | 58% |
| Eu–Eu | 3.804 | 1 | 0.0033 | 0.0075 | 0.0143 | 0.0212 | 0.0316 | 0.0420 | 57% |
| Eu–Eu | 3.805 | 1 | 0.0034 | 0.0079 | 0.0151 | 0.0224 | 0.0334 | 0.0445 | 58% |
| Eu–Eu | 3.805 | 1 | 0.0033 | 0.0077 | 0.0146 | 0.0216 | 0.0323 | 0.0430 | 58% |
| Eu–Eu | 3.806 | 1 | 0.0034 | 0.0080 | 0.0152 | 0.0226 | 0.0338 | 0.0450 | 59% |
| Eu–Eu | 3.808 | 1 | 0.0034 | 0.0078 | 0.0149 | 0.0222 | 0.0331 | 0.0440 | 59% |
| Eu–Eu | 3.810 | 1 | 0.0034 | 0.0078 | 0.0149 | 0.0221 | 0.0330 | 0.0439 | 57% |
| Eu–Eu | 3.812 | 1 | 0.0033 | 0.0075 | 0.0142 | 0.0211 | 0.0315 | 0.0420 | 55% |
| Eu–Eu | 3.814 | 1 | 0.0033 | 0.0076 | 0.0145 | 0.0215 | 0.0322 | 0.0428 | 56% |
| Eu–Eu | 3.814 | 1 | 0.0034 | 0.0078 | 0.0149 | 0.0221 | 0.0331 | 0.0440 | 58% |
| Eu–Eu | 3.816 | 1 | 0.0033 | 0.0076 | 0.0144 | 0.0214 | 0.0320 | 0.0425 | 55% |
| Eu–Eu | 3.817 | 1 | 0.0033 | 0.0076 | 0.0145 | 0.0215 | 0.0321 | 0.0427 | 55% |
| Eu–Eu | 3.819 | 1 | 0.0034 | 0.0079 | 0.0150 | 0.0223 | 0.0333 | 0.0443 | 57% |
| Eu–Eu | 3.819 | 1 | 0.0034 | 0.0079 | 0.0150 | 0.0222 | 0.0332 | 0.0442 | 58% |
| Eu–Eu | 3.820 | 1 | 0.0034 | 0.0079 | 0.0150 | 0.0223 | 0.0333 | 0.0443 | 56% |
| Eu–Eu | 3.820 | 1 | 0.0034 | 0.0080 | 0.0152 | 0.0225 | 0.0337 | 0.0448 | 58% |
| Eu–Eu | 3.823 | 1 | 0.0034 | 0.0079 | 0.0151 | 0.0224 | 0.0335 | 0.0446 | 58% |
| Eu–Eu | 3.825 | 1 | 0.0034 | 0.0080 | 0.0153 | 0.0227 | 0.0339 | 0.0451 | 55% |
| Eu–Eu | 3.825 | 1 | 0.0034 | 0.0080 | 0.0152 | 0.0226 | 0.0338 | 0.0450 | 57% |
| Eu–Eu | 3.829 | 1 | 0.0034 | 0.0077 | 0.0147 | 0.0218 | 0.0326 | 0.0433 | 55% |
| Eu–Eu | 3.836 | 1 | 0.0034 | 0.0080 | 0.0152 | 0.0227 | 0.0338 | 0.0450 | 56% |
| Eu–Eu | 3.837 | 1 | 0.0034 | 0.0079 | 0.0150 | 0.0223 | 0.0332 | 0.0442 | 55% |
| Eu–Eu | 3.837 | 1 | 0.0034 | 0.0081 | 0.0154 | 0.0229 | 0.0342 | 0.0455 | 56% |
| Eu–Eu | 3.839 | 1 | 0.0035 | 0.0083 | 0.0159 | 0.0236 | 0.0352 | 0.0469 | 57% |
| Eu–Eu | 3.841 | 1 | 0.0034 | 0.0079 | 0.0150 | 0.0223 | 0.0333 | 0.0443 | 56% |
| Eu–Eu | 3.843 | 1 | 0.0035 | 0.0082 | 0.0156 | 0.0232 | 0.0347 | 0.0462 | 57% |
| Eu–Eu | 3.865 | 1 | 0.0035 | 0.0082 | 0.0157 | 0.0233 | 0.0348 | 0.0463 | 54% |
| Eu–Eu | 3.866 | 1 | 0.0035 | 0.0083 | 0.0159 | 0.0236 | 0.0352 | 0.0469 | 55% |
| Eu–Eu | 4.232 | 1 | 0.0046 | 0.0133 | 0.0259 | 0.0386 | 0.0577 | 0.0769 | 19% |
| Eu–Eu | 4.235 | 1 | 0.0047 | 0.0139 | 0.0271 | 0.0404 | 0.0604 | 0.0805 | 17% |
| Eu–Eu | 4.262 | 1 | 0.0048 | 0.0144 | 0.0281 | 0.0419 | 0.0627 | 0.0836 | 17% |
| Eu–Eu | 4.269 | 1 | 0.0047 | 0.0141 | 0.0274 | 0.0408 | 0.0611 | 0.0814 | 16% |
| Eu–Eu | 4.278 | 1 | 0.0049 | 0.0149 | 0.0290 | 0.0432 | 0.0647 | 0.0862 | 15% |
| Eu–Eu | 4.284 | 1 | 0.0048 | 0.0144 | 0.0281 | 0.0419 | 0.0628 | 0.0836 | 16% |
| Eu–Eu | 4.286 | 1 | 0.0049 | 0.0146 | 0.0284 | 0.0424 | 0.0634 | 0.0845 | 15% |
| Eu–Eu | 4.288 | 1 | 0.0048 | 0.0141 | 0.0274 | 0.0409 | 0.0613 | 0.0816 | 16% |
| Eu–Eu | 4.289 | 1 | 0.0048 | 0.0144 | 0.0280 | 0.0417 | 0.0624 | 0.0832 | 15% |
| Eu–Eu | 4.293 | 1 | 0.0050 | 0.0153 | 0.0298 | 0.0445 | 0.0666 | 0.0887 | 13% |
| Eu–Eu | 4.296 | 1 | 0.0048 | 0.0144 | 0.0280 | 0.0418 | 0.0625 | 0.0833 | 16% |
| Eu–Eu | 4.298 | 1 | 0.0048 | 0.0141 | 0.0274 | 0.0409 | 0.0612 | 0.0816 | 16% |
| Eu–Eu | 4.300 | 1 | 0.0049 | 0.0147 | 0.0286 | 0.0427 | 0.0639 | 0.0851 | 16% |
| Eu–Eu | 4.301 | 1 | 0.0048 | 0.0143 | 0.0279 | 0.0416 | 0.0623 | 0.0830 | 15% |
| Eu–Eu | 4.302 | 1 | 0.0048 | 0.0141 | 0.0273 | 0.0408 | 0.0610 | 0.0813 | 16% |
| Eu–Eu | 4.305 | 1 | 0.0048 | 0.0145 | 0.0281 | 0.0420 | 0.0629 | 0.0837 | 15% |
| Eu–Eu | 4.306 | 1 | 0.0049 | 0.0147 | 0.0286 | 0.0427 | 0.0639 | 0.0851 | 16% |
| Eu–Eu | 4.311 | 1 | 0.0047 | 0.0139 | 0.0271 | 0.0404 | 0.0605 | 0.0806 | 16% |
| Eu–Eu | 4.313 | 1 | 0.0049 | 0.0147 | 0.0287 | 0.0428 | 0.0641 | 0.0853 | 14% |
| Eu–Eu | 4.314 | 1 | 0.0048 | 0.0145 | 0.0282 | 0.0420 | 0.0629 | 0.0838 | 15% |
| Eu–Eu | 4.323 | 1 | 0.0048 | 0.0144 | 0.0281 | 0.0419 | 0.0627 | 0.0835 | 15% |
| Eu–Eu | 4.325 | 1 | 0.0049 | 0.0146 | 0.0285 | 0.0425 | 0.0636 | 0.0848 | 15% |
| Eu–Eu | 4.329 | 1 | 0.0049 | 0.0146 | 0.0283 | 0.0423 | 0.0633 | 0.0843 | 15% |
| Eu–Eu | 4.339 | 1 | 0.0049 | 0.0149 | 0.0290 | 0.0433 | 0.0648 | 0.0863 | 14% |
| Eu–Eu | 4.341 | 1 | 0.0049 | 0.0148 | 0.0288 | 0.0430 | 0.0644 | 0.0857 | 15% |
| Eu–Eu | 4.343 | 1 | 0.0049 | 0.0147 | 0.0287 | 0.0428 | 0.0641 | 0.0854 | 13% |
| Eu–Eu | 4.346 | 1 | 0.0049 | 0.0150 | 0.0292 | 0.0436 | 0.0652 | 0.0869 | 13% |
| Eu–Eu | 4.350 | 1 | 0.0049 | 0.0148 | 0.0288 | 0.0430 | 0.0643 | 0.0857 | 14% |
| Eu–Eu | 4.354 | 1 | 0.0050 | 0.0151 | 0.0294 | 0.0438 | 0.0656 | 0.0874 | 12% |
| Eu–Eu | 4.355 | 1 | 0.0052 | 0.0161 | 0.0315 | 0.0470 | 0.0704 | 0.0938 | 12% |
| Eu–Eu | 4.358 | 1 | 0.0049 | 0.0150 | 0.0292 | 0.0435 | 0.0651 | 0.0868 | 13% |
| Eu–Eu | 4.365 | 1 | 0.0049 | 0.0149 | 0.0291 | 0.0434 | 0.0649 | 0.0865 | 12% |
| Eu–Eu | 4.367 | 1 | 0.0050 | 0.0150 | 0.0292 | 0.0436 | 0.0652 | 0.0869 | 12% |
| Eu–Eu | 4.377 | 1 | 0.0051 | 0.0159 | 0.0310 | 0.0463 | 0.0693 | 0.0923 | 11% |
| Eu–Eu | 4.398 | 1 | 0.0050 | 0.0152 | 0.0297 | 0.0443 | 0.0663 | 0.0883 | 12% |
| Eu–Eu | 4.399 | 1 | 0.0051 | 0.0155 | 0.0301 | 0.0450 | 0.0673 | 0.0897 | 12% |
| Eu–Eu | 4.400 | 1 | 0.0049 | 0.0149 | 0.0290 | 0.0433 | 0.0648 | 0.0863 | 12% |
| Eu–Eu | 4.420 | 1 | 0.0052 | 0.0160 | 0.0312 | 0.0465 | 0.0697 | 0.0928 | 10% |
| Eu–Eu | 4.429 | 1 | 0.0051 | 0.0158 | 0.0308 | 0.0460 | 0.0689 | 0.0918 | 10% |
| Eu–Eu | 4.446 | 1 | 0.0052 | 0.0160 | 0.0313 | 0.0467 | 0.0699 | 0.0932 | 10% |
| Eu–Eu | 4.448 | 1 | 0.0051 | 0.0157 | 0.0307 | 0.0458 | 0.0685 | 0.0913 | 10% |
| Eu–Eu | 4.466 | 1 | 0.0052 | 0.0162 | 0.0315 | 0.0471 | 0.0705 | 0.0939 | 9% |
| Eu–Eu | 4.508 | 1 | 0.0052 | 0.0163 | 0.0318 | 0.0474 | 0.0710 | 0.0946 | 9% |
| Yb–Eu | 3.685 | 1 | 0.0030 | 0.0068 | 0.0129 | 0.0191 | 0.0286 | 0.0380 | 61% |
| Yb–Eu | 3.703 | 1 | 0.0031 | 0.0070 | 0.0134 | 0.0198 | 0.0296 | 0.0394 | 61% |
| Yb–Eu | 3.713 | 1 | 0.0032 | 0.0073 | 0.0139 | 0.0207 | 0.0309 | 0.0412 | 62% |
| Yb–Eu | 3.713 | 1 | 0.0032 | 0.0073 | 0.0139 | 0.0207 | 0.0309 | 0.0411 | 62% |
| Yb–Eu | 3.713 | 1 | 0.0032 | 0.0073 | 0.0139 | 0.0207 | 0.0309 | 0.0411 | 61% |
| Yb–Eu | 3.720 | 1 | 0.0031 | 0.0072 | 0.0137 | 0.0203 | 0.0304 | 0.0404 | 61% |
| Yb–Eu | 3.723 | 1 | 0.0032 | 0.0074 | 0.0140 | 0.0208 | 0.0311 | 0.0414 | 62% |
| Yb–Eu | 3.726 | 1 | 0.0032 | 0.0073 | 0.0139 | 0.0207 | 0.0309 | 0.0412 | 62% |
| Yb–Eu | 3.728 | 1 | 0.0032 | 0.0074 | 0.0142 | 0.0210 | 0.0314 | 0.0418 | 62% |
| Yb–Eu | 3.734 | 1 | 0.0032 | 0.0072 | 0.0137 | 0.0203 | 0.0304 | 0.0404 | 60% |
| Yb–Eu | 3.735 | 1 | 0.0032 | 0.0074 | 0.0140 | 0.0208 | 0.0311 | 0.0414 | 60% |
| Yb–Eu | 3.735 | 1 | 0.0032 | 0.0075 | 0.0142 | 0.0210 | 0.0314 | 0.0418 | 61% |
| Yb–Eu | 3.737 | 1 | 0.0032 | 0.0074 | 0.0141 | 0.0209 | 0.0312 | 0.0416 | 61% |
| Yb–Eu | 3.738 | 1 | 0.0032 | 0.0074 | 0.0141 | 0.0209 | 0.0313 | 0.0416 | 60% |
| Yb–Eu | 3.739 | 1 | 0.0032 | 0.0075 | 0.0143 | 0.0213 | 0.0318 | 0.0423 | 61% |
| Yb–Eu | 3.745 | 1 | 0.0032 | 0.0073 | 0.0139 | 0.0206 | 0.0307 | 0.0409 | 58% |
| Yb–Eu | 3.745 | 1 | 0.0032 | 0.0075 | 0.0143 | 0.0213 | 0.0318 | 0.0423 | 59% |
| Yb–Eu | 3.746 | 1 | 0.0032 | 0.0075 | 0.0143 | 0.0213 | 0.0318 | 0.0423 | 60% |
| Yb–Eu | 3.747 | 1 | 0.0032 | 0.0075 | 0.0143 | 0.0212 | 0.0317 | 0.0422 | 60% |
| Yb–Eu | 3.749 | 1 | 0.0033 | 0.0078 | 0.0149 | 0.0221 | 0.0331 | 0.0440 | 60% |
| Yb–Eu | 3.749 | 1 | 0.0032 | 0.0075 | 0.0142 | 0.0211 | 0.0316 | 0.0420 | 60% |
| Yb–Eu | 3.750 | 1 | 0.0032 | 0.0076 | 0.0145 | 0.0215 | 0.0321 | 0.0428 | 61% |
| Yb–Eu | 3.750 | 1 | 0.0032 | 0.0074 | 0.0141 | 0.0210 | 0.0313 | 0.0417 | 59% |
| Yb–Eu | 3.753 | 1 | 0.0032 | 0.0075 | 0.0143 | 0.0213 | 0.0317 | 0.0423 | 59% |
| Yb–Eu | 3.753 | 1 | 0.0033 | 0.0078 | 0.0148 | 0.0220 | 0.0329 | 0.0438 | 60% |
| Yb–Eu | 3.754 | 1 | 0.0032 | 0.0075 | 0.0143 | 0.0212 | 0.0317 | 0.0422 | 58% |
| Yb–Eu | 3.756 | 1 | 0.0033 | 0.0078 | 0.0149 | 0.0222 | 0.0332 | 0.0441 | 60% |
| Yb–Eu | 3.757 | 1 | 0.0032 | 0.0075 | 0.0144 | 0.0213 | 0.0319 | 0.0424 | 59% |
| Yb–Eu | 3.760 | 1 | 0.0032 | 0.0073 | 0.0139 | 0.0206 | 0.0308 | 0.0410 | 57% |
| Yb–Eu | 3.760 | 1 | 0.0033 | 0.0077 | 0.0146 | 0.0217 | 0.0324 | 0.0431 | 59% |
| Yb–Eu | 3.761 | 1 | 0.0033 | 0.0077 | 0.0147 | 0.0218 | 0.0325 | 0.0433 | 59% |
| Yb–Eu | 3.761 | 1 | 0.0032 | 0.0074 | 0.0141 | 0.0209 | 0.0312 | 0.0415 | 57% |
| Yb–Eu | 3.761 | 1 | 0.0032 | 0.0076 | 0.0145 | 0.0215 | 0.0322 | 0.0428 | 60% |
| Yb–Eu | 3.761 | 1 | 0.0033 | 0.0078 | 0.0149 | 0.0221 | 0.0330 | 0.0439 | 60% |
| Yb–Eu | 3.762 | 1 | 0.0033 | 0.0077 | 0.0147 | 0.0218 | 0.0326 | 0.0433 | 59% |
| Yb–Eu | 3.764 | 1 | 0.0033 | 0.0077 | 0.0146 | 0.0217 | 0.0324 | 0.0431 | 60% |
| Yb–Eu | 3.764 | 1 | 0.0033 | 0.0078 | 0.0148 | 0.0220 | 0.0329 | 0.0438 | 58% |
| Yb–Eu | 3.765 | 1 | 0.0033 | 0.0078 | 0.0149 | 0.0222 | 0.0332 | 0.0442 | 59% |
| Yb–Eu | 3.766 | 1 | 0.0033 | 0.0078 | 0.0148 | 0.0219 | 0.0328 | 0.0436 | 59% |
| Yb–Eu | 3.768 | 1 | 0.0033 | 0.0080 | 0.0152 | 0.0226 | 0.0338 | 0.0450 | 60% |
| Yb–Eu | 3.770 | 1 | 0.0033 | 0.0078 | 0.0148 | 0.0220 | 0.0329 | 0.0438 | 58% |
| Yb–Eu | 3.771 | 1 | 0.0032 | 0.0075 | 0.0142 | 0.0211 | 0.0315 | 0.0419 | 57% |
| Yb–Eu | 3.772 | 1 | 0.0033 | 0.0079 | 0.0150 | 0.0223 | 0.0334 | 0.0444 | 59% |
| Yb–Eu | 3.774 | 1 | 0.0033 | 0.0077 | 0.0147 | 0.0218 | 0.0326 | 0.0434 | 59% |
| Yb–Eu | 3.776 | 1 | 0.0033 | 0.0078 | 0.0149 | 0.0221 | 0.0330 | 0.0440 | 59% |
| Yb–Eu | 3.781 | 1 | 0.0033 | 0.0077 | 0.0147 | 0.0219 | 0.0327 | 0.0435 | 58% |
| Yb–Eu | 3.782 | 1 | 0.0033 | 0.0078 | 0.0150 | 0.0222 | 0.0332 | 0.0442 | 58% |
| Yb–Eu | 3.782 | 1 | 0.0033 | 0.0077 | 0.0147 | 0.0219 | 0.0327 | 0.0435 | 57% |
| Yb–Eu | 3.784 | 1 | 0.0033 | 0.0078 | 0.0148 | 0.0220 | 0.0328 | 0.0437 | 57% |
| Yb–Eu | 3.785 | 1 | 0.0033 | 0.0078 | 0.0148 | 0.0219 | 0.0328 | 0.0436 | 57% |
| Yb–Eu | 3.787 | 1 | 0.0034 | 0.0081 | 0.0154 | 0.0229 | 0.0343 | 0.0456 | 58% |
| Yb–Eu | 3.787 | 1 | 0.0033 | 0.0079 | 0.0150 | 0.0223 | 0.0334 | 0.0444 | 58% |
| Yb–Eu | 3.788 | 1 | 0.0033 | 0.0080 | 0.0152 | 0.0226 | 0.0338 | 0.0449 | 58% |
| Yb–Eu | 3.790 | 1 | 0.0034 | 0.0080 | 0.0153 | 0.0228 | 0.0341 | 0.0454 | 58% |
| Yb–Eu | 3.790 | 1 | 0.0033 | 0.0079 | 0.0152 | 0.0225 | 0.0337 | 0.0448 | 58% |
| Yb–Eu | 3.794 | 1 | 0.0034 | 0.0081 | 0.0154 | 0.0229 | 0.0342 | 0.0456 | 58% |
| Yb–Eu | 3.796 | 1 | 0.0033 | 0.0077 | 0.0147 | 0.0219 | 0.0326 | 0.0435 | 56% |
| Yb–Eu | 3.799 | 1 | 0.0034 | 0.0082 | 0.0157 | 0.0233 | 0.0349 | 0.0464 | 58% |
| Yb–Eu | 3.800 | 1 | 0.0033 | 0.0079 | 0.0150 | 0.0223 | 0.0333 | 0.0444 | 57% |
| Yb–Eu | 3.806 | 1 | 0.0034 | 0.0081 | 0.0156 | 0.0231 | 0.0346 | 0.0460 | 57% |
| Yb–Eu | 3.807 | 1 | 0.0033 | 0.0078 | 0.0148 | 0.0220 | 0.0329 | 0.0438 | 54% |
| Yb–Eu | 3.808 | 1 | 0.0034 | 0.0082 | 0.0157 | 0.0234 | 0.0350 | 0.0466 | 58% |
| Yb–Eu | 3.812 | 1 | 0.0034 | 0.0082 | 0.0158 | 0.0234 | 0.0350 | 0.0466 | 55% |
| Yb–Eu | 3.816 | 1 | 0.0034 | 0.0081 | 0.0156 | 0.0231 | 0.0346 | 0.0460 | 55% |
| Yb–Eu | 3.826 | 1 | 0.0034 | 0.0084 | 0.0160 | 0.0238 | 0.0355 | 0.0473 | 56% |
| Yb–Eu | 3.829 | 1 | 0.0034 | 0.0081 | 0.0154 | 0.0230 | 0.0343 | 0.0457 | 54% |
| Yb–Eu | 3.835 | 1 | 0.0034 | 0.0084 | 0.0160 | 0.0238 | 0.0356 | 0.0474 | 56% |
| Yb–Eu | 3.850 | 1 | 0.0035 | 0.0086 | 0.0165 | 0.0245 | 0.0366 | 0.0487 | 54% |
| Yb–Eu | 3.854 | 1 | 0.0035 | 0.0085 | 0.0163 | 0.0243 | 0.0363 | 0.0483 | 54% |
| Yb–Eu | 3.857 | 1 | 0.0035 | 0.0088 | 0.0168 | 0.0250 | 0.0373 | 0.0497 | 55% |
| Yb–Eu | 4.152 | 1 | 0.0048 | 0.0146 | 0.0285 | 0.0425 | 0.0636 | 0.0847 | 15% |
| Yb–Eu | 4.161 | 1 | 0.0048 | 0.0148 | 0.0288 | 0.0431 | 0.0645 | 0.0859 | 14% |
| Yb–Eu | 4.194 | 1 | 0.0049 | 0.0152 | 0.0296 | 0.0442 | 0.0661 | 0.0881 | 13% |
| Yb–Eu | 4.202 | 1 | 0.0050 | 0.0157 | 0.0307 | 0.0458 | 0.0686 | 0.0913 | 12% |
| Yb–Eu | 4.207 | 1 | 0.0050 | 0.0157 | 0.0307 | 0.0459 | 0.0687 | 0.0915 | 11% |
| Yb–Eu | 4.223 | 1 | 0.0051 | 0.0161 | 0.0315 | 0.0470 | 0.0703 | 0.0937 | 10% |
| Yb–Eu | 4.223 | 1 | 0.0049 | 0.0154 | 0.0300 | 0.0448 | 0.0670 | 0.0893 | 11% |
| Yb–Eu | 4.242 | 1 | 0.0050 | 0.0156 | 0.0304 | 0.0454 | 0.0679 | 0.0905 | 12% |
| Yb–Eu | 4.256 | 1 | 0.0052 | 0.0169 | 0.0330 | 0.0493 | 0.0738 | 0.0984 | 8% |
| Yb–Eu | 4.271 | 1 | 0.0053 | 0.0172 | 0.0336 | 0.0502 | 0.0752 | 0.1002 | 6% |
| Yb–Eu | 4.271 | 1 | 0.0055 | 0.0183 | 0.0358 | 0.0535 | 0.0801 | 0.1068 | 5% |
| Yb–Eu | 4.272 | 1 | 0.0052 | 0.0165 | 0.0322 | 0.0482 | 0.0721 | 0.0961 | 7% |
| Yb–Eu | 4.274 | 1 | 0.0053 | 0.0169 | 0.0331 | 0.0495 | 0.0740 | 0.0987 | 8% |
| Yb–Eu | 4.276 | 1 | 0.0052 | 0.0168 | 0.0328 | 0.0490 | 0.0734 | 0.0978 | 8% |
| Yb–Eu | 4.276 | 1 | 0.0055 | 0.0181 | 0.0355 | 0.0530 | 0.0793 | 0.1057 | 6% |
| Yb–Eu | 4.280 | 1 | 0.0053 | 0.0169 | 0.0331 | 0.0494 | 0.0740 | 0.0986 | 6% |
| Yb–Eu | 4.283 | 1 | 0.0053 | 0.0170 | 0.0332 | 0.0496 | 0.0742 | 0.0989 | 7% |
| Yb–Eu | 4.283 | 1 | 0.0052 | 0.0166 | 0.0325 | 0.0486 | 0.0727 | 0.0969 | 8% |
| Yb–Eu | 4.285 | 1 | 0.0054 | 0.0174 | 0.0340 | 0.0508 | 0.0760 | 0.1013 | 7% |
| Yb–Eu | 4.286 | 1 | 0.0054 | 0.0178 | 0.0349 | 0.0522 | 0.0781 | 0.1041 | 6% |
| Yb–Eu | 4.288 | 1 | 0.0052 | 0.0167 | 0.0327 | 0.0488 | 0.0731 | 0.0974 | 7% |
| Yb–Eu | 4.289 | 1 | 0.0052 | 0.0167 | 0.0327 | 0.0489 | 0.0732 | 0.0975 | 7% |
| Yb–Eu | 4.291 | 1 | 0.0052 | 0.0167 | 0.0326 | 0.0487 | 0.0729 | 0.0971 | 9% |
| Yb–Eu | 4.292 | 1 | 0.0054 | 0.0177 | 0.0346 | 0.0517 | 0.0774 | 0.1031 | 7% |
| Yb–Eu | 4.294 | 1 | 0.0052 | 0.0168 | 0.0329 | 0.0491 | 0.0735 | 0.0979 | 7% |
| Yb–Eu | 4.302 | 1 | 0.0053 | 0.0171 | 0.0335 | 0.0501 | 0.0750 | 0.0999 | 5% |
| Yb–Eu | 4.304 | 1 | 0.0057 | 0.0189 | 0.0370 | 0.0553 | 0.0829 | 0.1104 | 4% |
| Yb–Eu | 4.307 | 1 | 0.0052 | 0.0165 | 0.0322 | 0.0481 | 0.0721 | 0.0960 | 8% |
| Yb–Eu | 4.316 | 1 | 0.0054 | 0.0175 | 0.0342 | 0.0511 | 0.0766 | 0.1020 | 6% |
| Yb–Eu | 4.328 | 1 | 0.0056 | 0.0184 | 0.0361 | 0.0539 | 0.0807 | 0.1075 | 5% |
| Yb–Eu | 4.329 | 1 | 0.0056 | 0.0188 | 0.0368 | 0.0549 | 0.0823 | 0.1096 | 4% |
| Yb–Eu | 4.333 | 1 | 0.0054 | 0.0176 | 0.0346 | 0.0516 | 0.0773 | 0.1030 | 4% |
| Yb–Eu | 4.339 | 1 | 0.0053 | 0.0170 | 0.0333 | 0.0497 | 0.0744 | 0.0992 | 7% |
| Yb–Eu | 4.345 | 1 | 0.0054 | 0.0175 | 0.0342 | 0.0511 | 0.0764 | 0.1019 | 4% |
| Yb–Eu | 4.356 | 1 | 0.0054 | 0.0175 | 0.0342 | 0.0511 | 0.0766 | 0.1020 | 6% |
| Yb–Eu | 4.357 | 1 | 0.0054 | 0.0175 | 0.0343 | 0.0513 | 0.0768 | 0.1023 | 5% |
| Yb–Eu | 4.361 | 1 | 0.0056 | 0.0184 | 0.0361 | 0.0539 | 0.0807 | 0.1075 | 3% |
| Yb–Eu | 4.364 | 1 | 0.0054 | 0.0174 | 0.0341 | 0.0509 | 0.0762 | 0.1015 | 5% |
| Yb–Eu | 4.366 | 1 | 0.0055 | 0.0182 | 0.0356 | 0.0531 | 0.0796 | 0.1060 | 6% |
| Yb–Eu | 4.376 | 1 | 0.0053 | 0.0170 | 0.0333 | 0.0498 | 0.0745 | 0.0993 | 5% |
| Yb–Eu | 4.380 | 1 | 0.0054 | 0.0174 | 0.0341 | 0.0510 | 0.0764 | 0.1018 | 6% |
| Yb–Eu | 4.381 | 1 | 0.0054 | 0.0175 | 0.0343 | 0.0512 | 0.0766 | 0.1021 | 6% |
| Yb–Eu | 4.393 | 1 | 0.0053 | 0.0171 | 0.0335 | 0.0501 | 0.0749 | 0.0999 | 6% |
| Yb–Eu | 4.394 | 1 | 0.0055 | 0.0182 | 0.0356 | 0.0532 | 0.0797 | 0.1062 | 4% |
| Yb–Eu | 4.396 | 1 | 0.0054 | 0.0175 | 0.0342 | 0.0511 | 0.0765 | 0.1019 | 5% |
| Yb–Eu | 4.407 | 1 | 0.0053 | 0.0169 | 0.0331 | 0.0495 | 0.0741 | 0.0987 | 7% |
| Yb–Eu | 4.420 | 1 | 0.0055 | 0.0182 | 0.0356 | 0.0532 | 0.0797 | 0.1062 | 6% |
| Yb–Eu | 4.423 | 1 | 0.0055 | 0.0180 | 0.0354 | 0.0528 | 0.0791 | 0.1054 | 5% |
| Yb–Eu | 4.429 | 1 | 0.0052 | 0.0168 | 0.0328 | 0.0490 | 0.0734 | 0.0978 | 7% |
| Yb–Eu | 4.437 | 1 | 0.0053 | 0.0170 | 0.0333 | 0.0497 | 0.0744 | 0.0991 | 6% |
| Yb–Eu | 4.437 | 1 | 0.0053 | 0.0171 | 0.0335 | 0.0501 | 0.0750 | 0.0999 | 7% |
| Yb–Eu | 4.440 | 1 | 0.0051 | 0.0162 | 0.0318 | 0.0474 | 0.0710 | 0.0946 | 7% |
| Yb–Eu | 4.444 | 1 | 0.0052 | 0.0163 | 0.0319 | 0.0477 | 0.0714 | 0.0951 | 8% |
| Yb–Eu | 4.446 | 1 | 0.0051 | 0.0161 | 0.0315 | 0.0471 | 0.0704 | 0.0939 | 9% |
| Yb–Eu | 4.448 | 1 | 0.0053 | 0.0170 | 0.0333 | 0.0498 | 0.0745 | 0.0993 | 8% |
| Yb–Eu | 4.458 | 1 | 0.0051 | 0.0162 | 0.0317 | 0.0474 | 0.0709 | 0.0945 | 9% |
| Yb–Eu | 4.461 | 1 | 0.0051 | 0.0159 | 0.0310 | 0.0463 | 0.0694 | 0.0924 | 10% |
| Yb–Eu | 4.472 | 1 | 0.0050 | 0.0155 | 0.0302 | 0.0451 | 0.0675 | 0.0899 | 10% |
| Yb–Eu | 4.474 | 1 | 0.0051 | 0.0162 | 0.0316 | 0.0473 | 0.0707 | 0.0943 | 9% |
| Yb–Eu | 4.486 | 1 | 0.0051 | 0.0161 | 0.0314 | 0.0469 | 0.0703 | 0.0936 | 10% |
| Yb–Eu | 4.499 | 1 | 0.0051 | 0.0163 | 0.0319 | 0.0476 | 0.0713 | 0.0950 | 8% |
| Yb–Eu | 4.499 | 1 | 0.0052 | 0.0165 | 0.0322 | 0.0481 | 0.0720 | 0.0959 | 8% |
| Yb–Eu | 4.505 | 1 | 0.0052 | 0.0163 | 0.0319 | 0.0476 | 0.0713 | 0.0950 | 9% |
| Yb–Eu | 4.529 | 1 | 0.0051 | 0.0160 | 0.0313 | 0.0467 | 0.0700 | 0.0932 | 8% |
| Yb–Eu | 4.543 | 1 | 0.0052 | 0.0166 | 0.0324 | 0.0483 | 0.0724 | 0.0964 | 7% |
| Yb–Yb | 3.677 | 1 | 0.0032 | 0.0077 | 0.0147 | 0.0218 | 0.0326 | 0.0434 | 62% |
| Yb–Yb | 3.678 | 1 | 0.0032 | 0.0077 | 0.0148 | 0.0219 | 0.0328 | 0.0436 | 62% |
| Yb–Yb | 3.681 | 1 | 0.0032 | 0.0076 | 0.0146 | 0.0217 | 0.0325 | 0.0432 | 61% |
| Yb–Yb | 3.700 | 1 | 0.0032 | 0.0078 | 0.0150 | 0.0222 | 0.0332 | 0.0442 | 60% |
| Yb–Yb | 3.705 | 1 | 0.0032 | 0.0078 | 0.0150 | 0.0223 | 0.0333 | 0.0443 | 59% |
| Yb–Yb | 3.705 | 1 | 0.0033 | 0.0082 | 0.0156 | 0.0232 | 0.0347 | 0.0463 | 61% |
| Yb–Yb | 3.705 | 1 | 0.0032 | 0.0076 | 0.0146 | 0.0217 | 0.0324 | 0.0431 | 58% |
| Yb–Yb | 3.707 | 1 | 0.0032 | 0.0078 | 0.0148 | 0.0221 | 0.0330 | 0.0439 | 59% |
| Yb–Yb | 3.709 | 1 | 0.0033 | 0.0082 | 0.0157 | 0.0234 | 0.0350 | 0.0466 | 61% |
| Yb–Yb | 3.713 | 1 | 0.0032 | 0.0079 | 0.0152 | 0.0226 | 0.0338 | 0.0450 | 58% |
| Yb–Yb | 3.731 | 1 | 0.0034 | 0.0086 | 0.0165 | 0.0245 | 0.0367 | 0.0488 | 59% |
| Yb–Yb | 3.733 | 1 | 0.0033 | 0.0083 | 0.0158 | 0.0235 | 0.0352 | 0.0468 | 58% |
| Yb–Yb | 3.738 | 1 | 0.0033 | 0.0083 | 0.0160 | 0.0238 | 0.0355 | 0.0473 | 57% |
| Yb–Yb | 3.743 | 1 | 0.0034 | 0.0088 | 0.0169 | 0.0251 | 0.0376 | 0.0500 | 60% |
| Yb–Yb | 3.744 | 1 | 0.0034 | 0.0085 | 0.0162 | 0.0241 | 0.0361 | 0.0481 | 57% |
| Yb–Yb | 3.751 | 1 | 0.0034 | 0.0086 | 0.0164 | 0.0244 | 0.0365 | 0.0487 | 57% |
| Yb–Yb | 3.754 | 1 | 0.0034 | 0.0085 | 0.0163 | 0.0243 | 0.0363 | 0.0483 | 56% |
| Yb–Yb | 3.755 | 1 | 0.0034 | 0.0085 | 0.0162 | 0.0241 | 0.0361 | 0.0481 | 56% |
| Yb–Yb | 3.765 | 1 | 0.0035 | 0.0089 | 0.0172 | 0.0256 | 0.0383 | 0.0510 | 57% |
| Yb–Yb | 3.796 | 1 | 0.0035 | 0.0092 | 0.0177 | 0.0263 | 0.0394 | 0.0524 | 54% |
| Yb–Yb | 4.262 | 1 | 0.0056 | 0.0190 | 0.0372 | 0.0556 | 0.0833 | 0.1111 | 1% |
| Yb–Yb | 4.269 | 1 | 0.0055 | 0.0186 | 0.0365 | 0.0545 | 0.0817 | 0.1089 | 3% |
| Yb–Yb | 4.324 | 1 | 0.0057 | 0.0192 | 0.0377 | 0.0564 | 0.0844 | 0.1125 | 0% |
| Yb–Yb | 4.379 | 1 | 0.0059 | 0.0204 | 0.0401 | 0.0599 | 0.0897 | 0.1196 | −2% |
| Yb–Yb | 4.392 | 1 | 0.0060 | 0.0210 | 0.0413 | 0.0618 | 0.0925 | 0.1233 | −3% |
| Yb–Yb | 4.394 | 1 | 0.0061 | 0.0213 | 0.0420 | 0.0628 | 0.0941 | 0.1254 | −3% |
| Yb–Yb | 4.402 | 1 | 0.0061 | 0.0212 | 0.0417 | 0.0623 | 0.0933 | 0.1244 | −5% |
| Yb–Yb | 4.423 | 1 | 0.0056 | 0.0192 | 0.0377 | 0.0563 | 0.0843 | 0.1124 | 1% |
| Yb–Yb | 4.427 | 1 | 0.0053 | 0.0175 | 0.0343 | 0.0513 | 0.0769 | 0.1024 | 5% |

Where a shell is narrow, a measurement sees its thermal σ² and the static variance of its lengths added together. By kind, and split at any gap of over 0.2 Å, these are:

| Pair | Contacts in the primitive cell | Mean length (Å) | Static variance (Å²) | Thermal σ² at 20 K (Å²) | At 300 K | Range of lengths (Å) | Range of σ² at 300 K |
| --- | --- | --- | --- | --- | --- | --- | --- |
| Sm–Sm from 3.62 Å | 7 | 3.678 | 0.0013 | 0.0035 | 0.0237 | 3.622 to 3.726 | 0.0221 to 0.0252 |
| Sm–Sm from 4.17 Å | 3 | 4.234 | 0.0023 | 0.0058 | 0.0548 | 4.172 to 4.289 | 0.0516 to 0.0586 |
| Sm–Eu from 3.69 Å | 32 | 3.754 | 0.0012 | 0.0034 | 0.0224 | 3.692 to 3.820 | 0.0207 to 0.0243 |
| Sm–Eu from 4.18 Å | 29 | 4.349 | 0.0073 | 0.0054 | 0.0491 | 4.183 to 4.540 | 0.0427 to 0.0551 |
| Yb–Sm from 3.62 Å | 18 | 3.708 | 0.0012 | 0.0033 | 0.0222 | 3.625 to 3.749 | 0.0197 to 0.0240 |
| Yb–Sm from 4.18 Å | 13 | 4.324 | 0.0073 | 0.0059 | 0.0580 | 4.181 to 4.512 | 0.0530 to 0.0620 |
| Eu–Eu from 3.70 Å | 69 | 3.792 | 0.0011 | 0.0033 | 0.0214 | 3.704 to 3.866 | 0.0193 to 0.0236 |
| Eu–Eu from 4.23 Å | 43 | 4.338 | 0.0037 | 0.0049 | 0.0432 | 4.232 to 4.508 | 0.0386 to 0.0474 |
| Yb–Eu from 3.69 Å | 70 | 3.768 | 0.0013 | 0.0033 | 0.0219 | 3.685 to 3.857 | 0.0191 to 0.0250 |
| Yb–Eu from 4.15 Å | 65 | 4.349 | 0.0087 | 0.0053 | 0.0494 | 4.152 to 4.543 | 0.0425 to 0.0553 |
| Yb–Yb from 3.68 Å | 20 | 3.725 | 0.0010 | 0.0033 | 0.0234 | 3.677 to 3.796 | 0.0217 to 0.0263 |
| Yb–Yb from 4.26 Å | 9 | 4.364 | 0.0035 | 0.0058 | 0.0579 | 4.262 to 4.427 | 0.0513 to 0.0628 |

### Pair distribution

Every pair within 13.5 Å adds a Gaussian of variance σ² at its distance. With ρᵢⱼ(r) the pairs of two elements per Å and per atom, each counted from both of its atoms, ρ the atoms per Å³ and w an element's weight, G(r) = Σ wᵢ·wⱼ·ρᵢⱼ(r)/(⟨w⟩²·r) − 4πr·ρ. Here ρ = 1/40.932. For X-rays w is taken as the atomic number, and for neutrons it is the natural element's scattering length in pymatgen's table. At 300 K, in 1/Å²:

| r (Å) | X-rays | neutrons |
| --- | --- | --- |
| 1.20 | −0.37 | −0.37 |
| 1.30 | −0.40 | −0.40 |
| 1.40 | −0.43 | −0.43 |
| 1.50 | −0.46 | −0.46 |
| 1.60 | −0.49 | −0.49 |
| 1.70 | −0.52 | −0.52 |
| 1.80 | −0.55 | −0.55 |
| 1.90 | −0.58 | −0.58 |
| 2.00 | −0.61 | −0.61 |
| 2.10 | −0.64 | −0.64 |
| 2.20 | −0.68 | −0.68 |
| 2.30 | −0.71 | −0.71 |
| 2.40 | −0.74 | −0.74 |
| 2.50 | −0.77 | −0.77 |
| 2.60 | −0.80 | −0.80 |
| 2.70 | −0.83 | −0.83 |
| 2.80 | −0.86 | −0.86 |
| 2.90 | −0.89 | −0.89 |
| 3.00 | −0.92 | −0.92 |
| 3.10 | −0.95 | −0.95 |
| 3.20 | −0.97 | −0.97 |
| 3.30 | −0.94 | −0.94 |
| 3.40 | −0.64 | −0.66 |
| 3.50 | 0.36 | 0.32 |
| 3.60 | 2.26 | 2.25 |
| 3.70 | 4.09 | 4.14 |
| 3.80 | 4.26 | 4.35 |
| 3.90 | 2.76 | 2.83 |
| 4.00 | 1.22 | 1.23 |
| 4.10 | 0.67 | 0.64 |
| 4.20 | 0.83 | 0.78 |
| 4.30 | 1.01 | 0.97 |
| 4.40 | 0.88 | 0.86 |
| 4.50 | 0.40 | 0.41 |
| 4.60 | −0.21 | −0.19 |
| 4.70 | −0.76 | −0.74 |
| 4.80 | −1.14 | −1.13 |
| 4.90 | −1.37 | −1.37 |
| 5.00 | −1.49 | −1.49 |
| 5.10 | −1.55 | −1.55 |
| 5.20 | −1.59 | −1.59 |
| 5.30 | −1.62 | −1.62 |
| 5.40 | −1.64 | −1.65 |
| 5.50 | −1.64 | −1.64 |
| 5.60 | −1.54 | −1.55 |
| 5.70 | −1.26 | −1.28 |
| 5.80 | −0.68 | −0.71 |
| 5.90 | 0.19 | 0.15 |
| 6.00 | 1.12 | 1.08 |
| 6.10 | 1.68 | 1.64 |
| 6.20 | 1.54 | 1.51 |
| 6.30 | 0.77 | 0.75 |
| 6.40 | −0.25 | −0.26 |
| 6.50 | −1.07 | −1.08 |
| 6.60 | −1.47 | −1.48 |
| 6.70 | −1.36 | −1.38 |
| 6.80 | −0.71 | −0.74 |
| 6.90 | 0.47 | 0.43 |
| 7.00 | 1.99 | 1.93 |
| 7.10 | 3.38 | 3.32 |
| 7.20 | 4.16 | 4.11 |
| 7.30 | 4.12 | 4.09 |
| 7.40 | 3.39 | 3.40 |
| 7.50 | 2.22 | 2.26 |
| 7.60 | 0.85 | 0.91 |
| 7.70 | −0.45 | −0.40 |
| 7.80 | −1.44 | −1.41 |
| 7.90 | −2.04 | −2.02 |
| 8.00 | −2.31 | −2.31 |

### Kinetic energies and isotopes

An atom's kinetic energy K is half of its share of every mode's energy, and its mean force constant is its mass times its mean square angular frequency. K exceeds the classical 3kT/2 by an amount that, when hot, goes as the force constant over the mass, so among one element's sites the stiffest draws the heavy isotopes most. Modes too soft to count elsewhere are given their classical energy here. For a nominal isotope one unit heavier than the element's mean mass m, whether or not it has one, ln β = (K/kT − 3/2)/(m + 1), to first order in the mass. For the first site below at 300 K that is (39.089/25.852 − 1.5)/(150.36 + 1) = 0.08×10⁻³. Between two phases at equilibrium the difference of their 1000 ln β is the vibrational part of the fractionation, per thousand. In the heaviest elements the nucleus's size matters more.

| Element | Atoms | Nearest neighbour (Å) | K at 20 K (meV) | K at 300 K | K at 600 K | Force constant (N/m) | 1000 ln β at 300 K | At 600 K |
| --- | --- | --- | --- | --- | --- | --- | --- | --- |
| Sm | 1 | 3.656 | 5.952 | 39.089 | 77.712 | 37 | 0.08 | 0.02 |
| Sm | 1 | 3.645 | 5.784 | 39.071 | 77.703 | 35 | 0.07 | 0.02 |
| Sm | 1 | 3.701 | 5.763 | 39.068 | 77.701 | 35 | 0.07 | 0.02 |
| Sm | 1 | 3.622 | 5.863 | 39.080 | 77.707 | 36 | 0.08 | 0.02 |
| Sm | 1 | 3.710 | 5.810 | 39.074 | 77.704 | 35 | 0.08 | 0.02 |
| Sm | 1 | 3.622 | 5.932 | 39.088 | 77.711 | 37 | 0.08 | 0.02 |
| Sm | 1 | 3.701 | 5.759 | 39.068 | 77.701 | 35 | 0.07 | 0.02 |
| Sm | 1 | 3.655 | 5.825 | 39.075 | 77.705 | 35 | 0.08 | 0.02 |
| Eu | 1 | 3.704 | 5.978 | 39.094 | 77.714 | 38 | 0.08 | 0.02 |
| Eu | 1 | 3.760 | 5.940 | 39.086 | 77.710 | 37 | 0.08 | 0.02 |
| Eu | 1 | 3.692 | 6.009 | 39.097 | 77.716 | 39 | 0.08 | 0.02 |
| Eu | 1 | 3.734 | 5.935 | 39.087 | 77.711 | 37 | 0.08 | 0.02 |
| Eu | 1 | 3.779 | 5.925 | 39.086 | 77.710 | 37 | 0.08 | 0.02 |
| Eu | 1 | 3.722 | 5.940 | 39.087 | 77.711 | 37 | 0.08 | 0.02 |
| Eu | 1 | 3.771 | 5.907 | 39.083 | 77.709 | 37 | 0.08 | 0.02 |
| Eu | 1 | 3.756 | 5.981 | 39.092 | 77.713 | 38 | 0.08 | 0.02 |
| Eu | 1 | 3.685 | 5.980 | 39.093 | 77.714 | 38 | 0.08 | 0.02 |
| Eu | 1 | 3.745 | 5.925 | 39.085 | 77.710 | 37 | 0.08 | 0.02 |
| Eu | 1 | 3.738 | 5.974 | 39.093 | 77.714 | 38 | 0.08 | 0.02 |
| Eu | 1 | 3.757 | 5.921 | 39.085 | 77.710 | 37 | 0.08 | 0.02 |
| Eu | 1 | 3.729 | 5.990 | 39.093 | 77.714 | 38 | 0.08 | 0.02 |
| Eu | 1 | 3.713 | 6.021 | 39.098 | 77.716 | 39 | 0.08 | 0.02 |
| Eu | 1 | 3.739 | 5.978 | 39.094 | 77.714 | 38 | 0.08 | 0.02 |
| Eu | 1 | 3.704 | 5.998 | 39.097 | 77.716 | 38 | 0.08 | 0.02 |
| Eu | 1 | 3.756 | 5.876 | 39.080 | 77.707 | 36 | 0.08 | 0.02 |
| Eu | 1 | 3.720 | 6.033 | 39.098 | 77.716 | 39 | 0.08 | 0.02 |
| Eu | 1 | 3.739 | 5.926 | 39.088 | 77.711 | 37 | 0.08 | 0.02 |
| Eu | 1 | 3.713 | 5.987 | 39.094 | 77.714 | 38 | 0.08 | 0.02 |
| Eu | 1 | 3.706 | 5.963 | 39.091 | 77.713 | 38 | 0.08 | 0.02 |
| Eu | 1 | 3.785 | 5.920 | 39.083 | 77.709 | 37 | 0.08 | 0.02 |
| Eu | 1 | 3.773 | 5.937 | 39.086 | 77.710 | 37 | 0.08 | 0.02 |
| Eu | 1 | 3.753 | 5.924 | 39.086 | 77.710 | 37 | 0.08 | 0.02 |
| Eu | 1 | 3.749 | 5.924 | 39.086 | 77.710 | 37 | 0.08 | 0.02 |
| Eu | 1 | 3.701 | 5.998 | 39.096 | 77.715 | 38 | 0.08 | 0.02 |
| Eu | 1 | 3.742 | 5.967 | 39.091 | 77.713 | 38 | 0.08 | 0.02 |
| Eu | 1 | 3.724 | 5.903 | 39.083 | 77.709 | 37 | 0.08 | 0.02 |
| Eu | 1 | 3.735 | 5.949 | 39.089 | 77.712 | 38 | 0.08 | 0.02 |
| Eu | 1 | 3.752 | 5.909 | 39.083 | 77.709 | 37 | 0.08 | 0.02 |
| Yb | 1 | 3.677 | 5.466 | 39.035 | 77.685 | 35 | 0.06 | 0.01 |
| Yb | 1 | 3.705 | 5.490 | 39.039 | 77.686 | 36 | 0.06 | 0.01 |
| Yb | 1 | 3.707 | 5.466 | 39.035 | 77.684 | 35 | 0.06 | 0.01 |
| Yb | 1 | 3.707 | 5.463 | 39.035 | 77.684 | 35 | 0.06 | 0.01 |
| Yb | 1 | 3.703 | 5.520 | 39.041 | 77.688 | 36 | 0.06 | 0.01 |
| Yb | 1 | 3.681 | 5.475 | 39.035 | 77.685 | 35 | 0.06 | 0.01 |
| Yb | 1 | 3.700 | 5.434 | 39.031 | 77.682 | 35 | 0.06 | 0.01 |
| Yb | 1 | 3.705 | 5.429 | 39.030 | 77.682 | 35 | 0.06 | 0.01 |
| Yb | 1 | 3.625 | 5.622 | 39.054 | 77.694 | 38 | 0.06 | 0.02 |
| Yb | 1 | 3.678 | 5.589 | 39.050 | 77.692 | 37 | 0.06 | 0.02 |
| Yb | 1 | 3.675 | 5.580 | 39.049 | 77.692 | 37 | 0.06 | 0.02 |
| Yb | 1 | 3.705 | 5.513 | 39.039 | 77.687 | 36 | 0.06 | 0.01 |
| Yb | 1 | 3.720 | 5.489 | 39.038 | 77.686 | 36 | 0.06 | 0.01 |
| Yb | 1 | 3.660 | 5.531 | 39.043 | 77.689 | 36 | 0.06 | 0.01 |
| Yb | 1 | 3.722 | 5.469 | 39.034 | 77.684 | 35 | 0.06 | 0.01 |
| Yb | 1 | 3.677 | 5.538 | 39.043 | 77.689 | 36 | 0.06 | 0.01 |

## Limits

The motion is harmonic, so the peaks are symmetric. These values have no error bar of their own. The potential has no spins, so magnetic order, its heat capacity and its coupling to the lattice are left out. Neutrons are strongly absorbed by natural Eu and Sm, and that absorption is left out.
